# Phonons of F3 in DFT: Si3SnHgSe9

Calculated with VASP (r²SCAN+rVV10) and phonopy.

## The displacements

| Run | Atom | Displacement (Å) | Energy above the undisplaced cell (meV) | Restoring force over displacement (eV/Å²) | Electronic steps |
| --- | --- | --- | --- | --- | --- |
| 1 | Si 1 | 0.0106 −0.0169 0.0000 | 2.76 | 13.914 | 12 |
| 2 | Si 1 | 0.0142 0.0141 0.0000 | 3.65 | 18.210 | 12 |
| 3 | Si 1 | 0.0013 0.0035 0.0196 | 2.86 | 14.026 | 11 |
| 4 | Si 3 | 0.0106 −0.0169 0.0000 | 2.96 | 16.180 | 11 |
| 5 | Si 3 | 0.0142 0.0141 0.0000 | 2.76 | 15.460 | 13 |
| 6 | Si 3 | 0.0013 0.0035 0.0196 | 3.38 | 15.096 | 13 |
| 7 | Si 9 | 0.0106 −0.0169 0.0000 | 3.12 | 15.267 | 11 |
| 8 | Si 9 | 0.0142 0.0141 0.0000 | 3.61 | 17.149 | 13 |
| 9 | Si 9 | 0.0013 0.0035 0.0196 | 3.08 | 14.162 | 13 |
| 10 | Se 13 | 0.0106 −0.0169 0.0000 | 1.92 | 10.853 | 11 |
| 11 | Se 13 | 0.0142 0.0141 0.0000 | 1.31 | 5.646 | 11 |
| 12 | Se 13 | 0.0013 0.0035 0.0196 | 1.91 | 9.869 | 11 |
| 13 | Se 17 | 0.0106 −0.0169 0.0000 | 1.07 | 4.626 | 11 |
| 14 | Se 17 | 0.0142 0.0141 0.0000 | 2.23 | 11.619 | 12 |
| 15 | Se 17 | 0.0013 0.0035 0.0196 | 2.30 | 11.265 | 11 |
| 16 | Se 19 | 0.0106 −0.0169 0.0000 | 2.73 | 6.989 | 12 |
| 17 | Se 19 | 0.0142 0.0141 0.0000 | 0.17 | 3.737 | 11 |
| 18 | Se 19 | 0.0013 0.0035 0.0196 | 1.43 | 12.138 | 13 |
| 19 | Se 25 | 0.0106 −0.0169 0.0000 | 2.29 | 12.264 | 13 |
| 20 | Se 25 | 0.0142 0.0141 0.0000 | 2.01 | 8.674 | 11 |
| 21 | Se 25 | 0.0013 0.0035 0.0196 | 1.13 | 4.273 | 11 |
| 22 | Se 27 | 0.0106 −0.0169 0.0000 | 1.96 | 7.793 | 11 |
| 23 | Se 27 | 0.0142 0.0141 0.0000 | 0.61 | 4.165 | 10 |
| 24 | Se 27 | 0.0013 0.0035 0.0196 | 2.15 | 8.641 | 11 |
| 25 | Se 33 | 0.0106 −0.0169 0.0000 | 2.40 | 7.285 | 11 |
| 26 | Se 33 | 0.0142 0.0141 0.0000 | 2.38 | 12.733 | 11 |
| 27 | Se 33 | 0.0013 0.0035 0.0196 | 1.13 | 6.731 | 11 |
| 28 | Se 35 | 0.0106 −0.0169 0.0000 | 1.16 | 7.143 | 11 |
| 29 | Se 35 | 0.0142 0.0141 0.0000 | 2.74 | 12.687 | 40 |
| 30 | Se 35 | 0.0013 0.0035 0.0196 | 0.94 | 6.423 | 11 |
| 31 | Se 37 | 0.0106 −0.0169 0.0000 | 2.88 | 10.098 | 12 |
| 32 | Se 37 | 0.0142 0.0141 0.0000 | 1.44 | 8.033 | 12 |
| 33 | Se 37 | 0.0013 0.0035 0.0196 | 1.30 | 4.979 | 11 |
| 34 | Se 41 | 0.0106 −0.0169 0.0000 | 2.49 | 12.576 | 11 |
| 35 | Se 41 | 0.0142 0.0141 0.0000 | 1.86 | 8.932 | 13 |
| 36 | Se 41 | 0.0013 0.0035 0.0196 | 0.51 | 4.305 | 11 |
| 37 | Sn 49 | 0.0106 −0.0169 0.0000 | 3.02 | 13.556 | 11 |
| 38 | Sn 49 | 0.0142 0.0141 0.0000 | 2.14 | 11.107 | 11 |
| 39 | Sn 49 | 0.0013 0.0035 0.0196 | 2.53 | 11.562 | 11 |
| 40 | Hg 53 | 0.0106 −0.0169 0.0000 | 2.07 | 9.758 | 11 |
| 41 | Hg 53 | 0.0142 0.0141 0.0000 | 0.96 | 3.395 | 10 |
| 42 | Hg 53 | 0.0013 0.0035 0.0196 | 1.28 | 6.049 | 11 |
| 43 | Si 1 | −0.0106 0.0169 −0.0000 | 2.80 | 13.863 | 11 |
| 44 | Si 1 | −0.0142 −0.0141 −0.0000 | 3.74 | 18.707 | 11 |
| 45 | Si 1 | −0.0013 −0.0035 −0.0196 | 2.68 | 13.637 | 11 |
| 46 | Si 3 | −0.0106 0.0169 −0.0000 | 3.52 | 16.202 | 11 |
| 47 | Si 3 | −0.0142 −0.0141 −0.0000 | 3.31 | 14.892 | 11 |
| 48 | Si 3 | −0.0013 −0.0035 −0.0196 | 2.77 | 15.651 | 13 |
| 49 | Si 9 | −0.0106 0.0169 −0.0000 | 2.98 | 15.183 | 13 |
| 50 | Si 9 | −0.0142 −0.0141 −0.0000 | 3.20 | 16.917 | 11 |
| 51 | Si 9 | −0.0013 −0.0035 −0.0196 | 2.64 | 14.462 | 12 |
| 52 | Se 13 | −0.0106 0.0169 −0.0000 | 2.47 | 11.124 | 11 |
| 53 | Se 13 | −0.0142 −0.0141 −0.0000 | 0.95 | 5.574 | 11 |
| 54 | Se 13 | −0.0013 −0.0035 −0.0196 | 1.95 | 9.415 | 12 |
| 55 | Se 17 | −0.0106 0.0169 −0.0000 | 0.78 | 4.629 | 11 |
| 56 | Se 17 | −0.0142 −0.0141 −0.0000 | 2.34 | 11.167 | 11 |
| 57 | Se 17 | −0.0013 −0.0035 −0.0196 | 2.26 | 11.565 | 11 |
| 58 | Se 19 | −0.0106 0.0169 −0.0000 | 0.03 | 6.788 | 11 |
| 59 | Se 19 | −0.0142 −0.0141 −0.0000 | 1.33 | 3.710 | 12 |
| 60 | Se 19 | −0.0013 −0.0035 −0.0196 | 3.30 | 11.528 | 11 |
| 61 | Se 25 | −0.0106 0.0169 −0.0000 | 2.71 | 12.647 | 12 |
| 62 | Se 25 | −0.0142 −0.0141 −0.0000 | 1.45 | 8.646 | 13 |
| 63 | Se 25 | −0.0013 −0.0035 −0.0196 | 0.56 | 4.155 | 12 |
| 64 | Se 27 | −0.0106 0.0169 −0.0000 | 1.09 | 7.475 | 11 |
| 65 | Se 27 | −0.0142 −0.0141 −0.0000 | 1.07 | 4.190 | 11 |
| 66 | Se 27 | −0.0013 −0.0035 −0.0196 | 1.23 | 8.247 | 11 |
| 67 | Se 33 | −0.0106 0.0169 −0.0000 | 0.48 | 7.093 | 12 |
| 68 | Se 33 | −0.0142 −0.0141 −0.0000 | 2.59 | 12.076 | 11 |
| 69 | Se 33 | −0.0013 −0.0035 −0.0196 | 1.56 | 6.746 | 13 |
| 70 | Se 35 | −0.0106 0.0169 −0.0000 | 1.75 | 7.370 | 11 |
| 71 | Se 35 | −0.0142 −0.0141 −0.0000 | 2.48 | 13.417 | 40 |
| 72 | Se 35 | −0.0013 −0.0035 −0.0196 | 1.65 | 6.464 | 11 |
| 73 | Se 37 | −0.0106 0.0169 −0.0000 | 1.09 | 9.801 | 12 |
| 74 | Se 37 | −0.0142 −0.0141 −0.0000 | 1.84 | 8.343 | 13 |
| 75 | Se 37 | −0.0013 −0.0035 −0.0196 | 0.72 | 5.102 | 12 |
| 76 | Se 41 | −0.0106 0.0169 −0.0000 | 2.63 | 13.017 | 11 |
| 77 | Se 41 | −0.0142 −0.0141 −0.0000 | 1.71 | 8.886 | 12 |
| 78 | Se 41 | −0.0013 −0.0035 −0.0196 | 1.20 | 4.206 | 11 |
| 79 | Sn 49 | −0.0106 0.0169 −0.0000 | 2.43 | 13.730 | 11 |
| 80 | Sn 49 | −0.0142 −0.0141 −0.0000 | 2.37 | 11.346 | 12 |
| 81 | Sn 49 | −0.0013 −0.0035 −0.0196 | 2.01 | 11.151 | 11 |
| 82 | Hg 53 | −0.0106 0.0169 −0.0000 | 1.86 | 9.852 | 11 |
| 83 | Hg 53 | −0.0142 −0.0141 −0.0000 | 0.41 | 3.372 | 11 |
| 84 | Hg 53 | −0.0013 −0.0035 −0.0196 | 1.17 | 6.248 | 11 |

## The run that the report quotes

```
DAV:   7    -0.929931771903E+03   -0.79826E-04   -0.74287E-04  3864   0.107E-01    0.910E-02
DAV:   8    -0.929931696520E+03    0.75383E-04   -0.63108E-05  3896   0.490E-02    0.245E-02
DAV:   9    -0.929931690761E+03    0.57591E-05   -0.27931E-05  3040   0.311E-02    0.967E-03
DAV:  10    -0.929931687863E+03    0.28982E-05   -0.34193E-06  1704   0.124E-02    0.618E-03
DAV:  11    -0.929931684446E+03    0.34165E-05   -0.11401E-06  1632   0.194E-02    0.327E-03
DAV:  12    -0.929931686590E+03   -0.21441E-05   -0.79470E-07  1632   0.108E-02    0.105E-03
DAV:  13    -0.929931686156E+03    0.43450E-06   -0.67564E-07  1632   0.122E-02
   1 F= -.92993169E+03 E0= -.92993169E+03  d E =-.185089E-76
```

```
  FREE ENERGIE OF THE ION-ELECTRON SYSTEM (eV)
  ---------------------------------------------------
  free  energy   TOTEN  =      -929.93168616 eV

  energy  without entropy=     -929.93168616  energy(sigma->0) =     -929.93168616
 POSITION                                       TOTAL-FORCE (eV/Angst)
 -----------------------------------------------------------------------------------
      3.42031      3.61939      6.38044         0.003249      0.001259     -0.005705
     10.02147      3.61242      6.38326         0.000896     -0.002856     -0.006679
      6.75361      6.59943      2.19109         0.033828      0.081976      0.284153
      5.22491     -1.47363      2.20900         0.028516     -0.006427     -0.018113
     10.77798     -0.97855      8.39843         0.001542     -0.000499     -0.001281
      4.17682     -0.97159      8.39561        -0.001559      0.000245      0.002253
      7.44335     -3.96213     12.56814        -0.023669      0.004260      0.017129
      8.97337      4.11446     12.56987        -0.024999      0.001267      0.016947
      5.75305      5.10113      5.33593        -0.002740      0.003788     -0.030868
      4.22303     -2.97546      5.33420        -0.013018     -0.004224     -0.009208
      8.44523     -2.46030      9.44293         0.011900      0.003320      0.009174
      9.97526      5.61629      9.44467         0.010474      0.001848      0.008543
      6.92109      4.65616      3.42941        -0.002799      0.019476     -0.030861
      5.39107     -3.42043      3.42768         0.001041     -0.013623      0.002796
      7.27720     -2.01533     11.34945        -0.001547      0.013557     -0.003551
      8.80722      6.06126     11.35118        -0.001616      0.014058     -0.003167
      7.35306     -4.16520      8.35943        -0.002604      0.007488     -0.001763
      8.88308      3.91139      8.36116        -0.001645      0.008655     -0.001391
      7.57659      6.05159      0.16040         0.009314      0.026212     -0.141699
      6.04657     -2.02500      0.15867        -0.025398      0.064527      0.038703
      6.84523      6.80603      6.41943        -0.000290     -0.007323      0.006711
      5.31520     -1.27056      6.41770         0.002714     -0.006732      0.004068
      6.62169     -3.41076     14.61846         0.023456     -0.066293     -0.037507
      8.15171      4.66583     14.62020         0.024258     -0.063591     -0.037825
      5.59743      5.25225      9.75582        -0.006471     -0.014990     -0.009783
      4.06741     -2.82433      9.75408        -0.005249     -0.014452     -0.010475
     10.53525     -0.46641     13.14106        -0.003965      0.022329     -0.027047
      3.93409     -0.45944     13.13823        -0.010478      0.026456     -0.025976
      8.60085     -2.61142      5.02305         0.002728      0.013749      0.013509
     10.13088      5.46517      5.02478         0.005032      0.015170      0.010435
      3.66303      3.10724      1.63781         0.004584     -0.021686      0.025816
     10.26420      3.10028      1.64063         0.001005     -0.015441      0.025681
      1.29837      2.31432     11.73250        -0.028699      0.038593      0.006815
      7.89953      2.30736     11.73532        -0.028108      0.039147      0.007223
     11.92246      0.76920      9.24387         0.002435     -0.013917      0.022075
      5.32130      0.77616      9.24105         0.002886     -0.014517      0.021239
      9.67108     -0.74480      1.92243        -0.037585      0.033761     -0.039268
      3.06992     -0.73784      1.91961        -0.030522      0.040206     -0.021011
      2.27583      1.87164      5.53499        -0.003428      0.014020     -0.021188
      8.87699      1.86467      5.53782        -0.003102      0.016880     -0.017915
      5.67292      3.16019      6.54767        -0.002132     -0.003851      0.018798
     12.27408      3.15323      6.55050        -0.000962     -0.002458      0.019118
      8.52537     -0.51936      8.23119         0.001209      0.003331     -0.018183
      1.92420     -0.51240      8.22837         0.001906      0.003403     -0.018457
     12.89992      0.32651      3.04636        -0.020688     -0.109643     -0.052522
      6.29876      0.33348      3.04354         0.026107     -0.039042     -0.008676
      4.52720      3.38563     12.85644         0.023147     -0.037730      0.019647
     11.12837      3.37867     12.85926         0.024104     -0.036479      0.019508
      5.72238      5.27245     14.13210        -0.009335      0.013673     -0.013615
     12.32354      5.26549     14.13493        -0.006254      0.010953     -0.014107
      8.47591     -2.63162      0.64676         0.000315     -0.013463      0.011975
      1.87475     -2.62466      0.64394         0.040875     -0.024956      0.027007
      4.34504      1.10583      4.37004        -0.016189     -0.001808      0.000528
     10.94620      1.09887      4.37286        -0.006257     -0.014374     -0.012296
      9.85325      1.53500     10.40883         0.016915      0.003476      0.000267
      3.25209      1.54197     10.40600         0.016873      0.003290      0.000016
 -----------------------------------------------------------------------------------
    total drift:                                0.000021      0.000031      0.000036
```

## Frequencies at the wave vectors that the supercell holds, in THz

(0.500, 0.500, 0.000): 0.71 0.88 0.88 0.91 0.98 1.09 1.17 1.21 1.30 1.38 1.44 1.47 1.55 1.72 1.76 1.78 1.79 1.90 1.95 2.01 2.07 2.09 2.17 2.25 2.29 2.32 2.39 2.44 2.58 2.60 2.70 2.74 3.13 3.17 3.28 3.42 3.48 3.54 3.63 3.65 3.69 3.89 3.97 4.18 4.40 4.52 4.96 5.04 5.39 5.70 5.77 5.94 6.04 6.07 6.28 6.37 6.50 6.62 7.00 7.05 7.08 7.10 7.19 7.24 7.48 7.60 10.41 10.58 10.88 11.16 11.50 12.05 12.39 12.43 12.77 12.80 12.93 13.29 13.37 13.54 13.86 14.04 14.29 14.84
